# Self-consistent phonons for F1-1: CeTm3Ga2

Its self-consistent runs, the preliminary ones and those for corrections included. Energies and band edges depend on the cutoff and k-points, and different programs and functionals share no zero
| Program | Functional | Cutoff (eV) | Cell | Å³/atom | k-points | Energy (eV) | Pressure (GPa) | Largest force (eV/Å) |
| --- | --- | --- | --- | --- | --- | --- | --- | --- |
| Our DFT code | pbesol (spin, Tm 4f in the core) | 500 | Ce4Tm12Ga8 | 24.436 | 8 | −158121.51479 | −2.227 | 0.4330 |
| Our DFT code | pbesol (spin, Tm 4f in the core) | 500 | Ce4Tm12Ga8 | 23.464 | 25 | −158121.83709 | 0.008 | 0.0041 |
| Our DFT code | pbesol (spin, Tm 4f in the core) | 500 | Ce4Tm12Ga8 | 23.464 | 25 | −158121.83703 | 0.013 | 0.0060 |
| Our DFT code | pbesol (Tm 4f in the core) | 500 | Ce4Tm12Ga8 | 23.464 | 52 | −158121.83794 | 0.009 | 0.0078 |
| Our DFT code | pbesol (Tm 4f in the core) | 500 | Ce4Tm12Ga8 | 23.464 | 24 | −158121.83596 | 0.044 | 0.0139 |
| Our DFT code | pbesol (Tm 4f in the core) | 500 | Ce8Tm24Ga16 | 23.709 | 12 | −316241.61160 | −0.127 | 1.2265 |
| Our DFT code | pbesol (Tm 4f in the core) | 500 | Ce8Tm24Ga16 | 23.709 | 12 | −316242.03942 | −0.165 | 1.0580 |
| Our DFT code | pbesol (Tm 4f in the core) | 500 | Ce8Tm24Ga16 | 23.709 | 12 | −316241.81376 | 0.128 | 1.2414 |
| Our DFT code | pbesol (Tm 4f in the core) | 500 | Ce8Tm24Ga16 | 23.709 | 12 | −316242.00761 | −0.090 | 1.3604 |
| Our DFT code | pbesol (Tm 4f in the core) | 500 | Ce8Tm24Ga16 | 23.709 | 12 | −316241.66558 | 0.078 | 1.6579 |
| Our DFT code | pbesol (Tm 4f in the core) | 500 | Ce8Tm24Ga16 | 23.709 | 12 | −316242.03068 | −0.141 | 1.4968 |
| Our DFT code | pbesol (Tm 4f in the core) | 500 | Ce8Tm24Ga16 | 23.709 | 12 | −316241.55073 | 0.043 | 1.4391 |
| Our DFT code | pbesol (Tm 4f in the core) | 500 | Ce8Tm24Ga16 | 23.709 | 12 | −316242.09075 | −0.146 | 1.0912 |
| Our DFT code | pbesol (Tm 4f in the core) | 500 | Ce8Tm24Ga16 | 23.709 | 12 | −316242.05791 | −0.125 | 1.1702 |
| Our DFT code | pbesol (Tm 4f in the core) | 500 | Ce8Tm24Ga16 | 23.709 | 12 | −316242.30736 | −0.264 | 0.9811 |
| Our DFT code | pbesol (Tm 4f in the core) | 500 | Ce8Tm24Ga16 | 23.709 | 12 | −316242.07083 | −0.100 | 1.0290 |
| Our DFT code | pbesol (Tm 4f in the core) | 500 | Ce8Tm24Ga16 | 23.709 | 12 | −316241.46700 | −0.091 | 1.7135 |
| Our DFT code | pbesol (Tm 4f in the core) | 500 | Ce8Tm24Ga16 | 23.709 | 12 | −316241.86571 | −0.063 | 1.1729 |
| Our DFT code | pbesol (Tm 4f in the core) | 500 | Ce8Tm24Ga16 | 23.709 | 12 | −316241.71281 | 0.063 | 1.2272 |

Further known sources of error: the choice of spin order or orbital filling.
